# Phonons of S1466 in DFT: LiInAgAuI6

Calculated with VASP (r²SCAN+rVV10) and phonopy.

## The displacements

| Run | Atom | Displacement (Å) | Energy above the undisplaced cell (meV) | Restoring force over displacement (eV/Å²) | Electronic steps |
| --- | --- | --- | --- | --- | --- |
| 1 | Li 1 | 0.0048 −0.0083 −0.0176 | 0.15 | -0.177 | 40 |
| 2 | Ag 3 | 0.0048 −0.0083 −0.0176 | 0.15 | 2.204 | 18 |
| 3 | In 5 | 0.0048 −0.0083 −0.0176 | 1.20 | 5.897 | 11 |
| 4 | I 7 | 0.0100 −0.0173 0.0000 | 0.66 | 3.201 | 40 |
| 5 | I 7 | −0.0100 −0.0173 0.0000 | 0.95 | 4.730 | 40 |
| 6 | I 7 | 0.0000 0.0000 −0.0200 | 0.64 | 2.908 | 20 |
| 7 | I 10 | 0.0100 −0.0173 0.0000 | 0.82 | 3.858 | 40 |
| 8 | I 10 | −0.0100 −0.0173 0.0000 | 1.16 | 5.823 | 12 |
| 9 | I 10 | 0.0000 0.0000 −0.0200 | 0.45 | 2.582 | 14 |
| 10 | Au 19 | 0.0048 −0.0083 −0.0176 | 0.27 | 3.222 | 17 |
| 11 | Li 1 | −0.0048 0.0083 0.0176 | 0.56 | 1.921 | 40 |
| 12 | Ag 3 | −0.0048 0.0083 0.0176 | 0.77 | 2.558 | 19 |
| 13 | In 5 | −0.0048 0.0083 0.0176 | 1.16 | 5.878 | 17 |
| 14 | I 7 | −0.0100 0.0173 0.0000 | 0.62 | 3.183 | 40 |
| 15 | I 7 | 0.0100 0.0173 0.0000 | 1.00 | 5.023 | 40 |
| 16 | I 7 | 0.0000 0.0000 0.0200 | 0.54 | 3.005 | 34 |
| 17 | I 10 | −0.0100 0.0173 0.0000 | 0.71 | 3.794 | 40 |
| 18 | I 10 | 0.0100 0.0173 0.0000 | 1.25 | 6.255 | 18 |
| 19 | I 10 | 0.0000 0.0000 0.0200 | 0.61 | 2.672 | 17 |
| 20 | Au 19 | −0.0048 0.0083 0.0176 | 0.95 | 3.013 | 13 |

## The run that the report quotes

```
DAV:  12    -0.492412530272E+03    0.63657E-05   -0.33377E-05  4096   0.586E-02    0.954E-02
DAV:  13    -0.492412522524E+03    0.77476E-05   -0.10898E-05  4048   0.246E-02    0.675E-02
DAV:  14    -0.492412517867E+03    0.46571E-05   -0.82178E-07  1864   0.195E-02    0.586E-02
DAV:  15    -0.492412509894E+03    0.79734E-05   -0.81193E-06  3336   0.320E-02    0.366E-02
DAV:  16    -0.492412502768E+03    0.71256E-05   -0.95284E-06  3304   0.362E-02    0.171E-02
DAV:  17    -0.492412500165E+03    0.26028E-05   -0.32785E-06  2264   0.210E-02    0.810E-03
DAV:  18    -0.492412499682E+03    0.48283E-06   -0.10708E-06  1816   0.127E-02
   1 F= -.49241250E+03 E0= -.49241250E+03  d E =-.515759E-96
```

```
  FREE ENERGIE OF THE ION-ELECTRON SYSTEM (eV)
  ---------------------------------------------------
  free  energy   TOTEN  =      -492.41249968 eV

  energy  without entropy=     -492.41249968  energy(sigma->0) =     -492.41249968
 POSITION                                       TOTAL-FORCE (eV/Angst)
 -----------------------------------------------------------------------------------
      0.00000      0.00000    -10.21669        -0.000395      0.001103      0.006835
      0.00000      0.00000     -3.50410         0.000032     -0.000004     -0.007517
     -0.00000     -8.65526     -4.65198        -0.000072      0.000041     -0.016431
     -0.00000     -4.32763     -9.06881        -0.000351     -0.000578      0.018140
     -0.00000     -8.65526    -10.24256        -0.000593      0.003950     -0.007084
     -0.00000     -4.32763     -3.47823        -0.000236     -0.000811     -0.000955
      2.36683     -4.50666     -5.17263        -0.002037      0.000851      0.001636
     -1.02837     -2.18838     -5.17263         0.000823     -0.002032      0.001759
     -1.33846     -6.28785     -5.17263         0.001487      0.001124      0.001782
     -1.31270     -6.66152    -12.02192        -0.059404     -0.111075      0.004546
     -1.05028    -10.78897    -12.02192         0.014103      0.019644     -0.001475
     -2.36683     -8.47623     -8.54816         0.004259      0.003398     -0.011441
      1.33846     -6.69505     -8.54816         0.000610     -0.001998      0.000818
      1.02837    -10.79451     -8.54816        -0.001784      0.002508      0.000673
      1.32270     -6.30405     -1.69887         0.003966     -0.001005      0.002703
     -2.37298     -4.48492     -1.69887        -0.002790     -0.000886      0.002446
      2.37298     -8.49798    -12.02192         0.008616      0.021239     -0.005652
      1.05028     -2.19393     -1.69887         0.000611      0.004920      0.007036
     -0.00000     -8.65526     -1.77494         0.000025     -0.000003     -0.020574
     -0.00000     -4.32763    -11.94586         0.033131      0.059612      0.022756
 -----------------------------------------------------------------------------------
    total drift:                               -0.000218      0.000089      0.000667
```

## Frequencies at the wave vectors that the supercell holds, in THz

Further known sources of error: the phonons' missing dipole–dipole term.
